# A swap for F1-1: MgGa2Ge20

Its self-consistent runs, the preliminary ones and those for corrections included. Energies and band edges depend on the cutoff and k-points, and different programs and functionals share no zero. A gap that is reported also takes in k-points off these meshes
| Program | Functional | Cutoff (eV) | Cell | Å³/atom | k-points | Energy (eV) | Band edges on its mesh (eV) | Pressure (GPa) | Largest force (eV/Å) |
| --- | --- | --- | --- | --- | --- | --- | --- | --- | --- |
| Our DFT code | r2scan+rvv10 | 500 | Mg1Ga2Ge20 | 22.527 | 8 | −95538.09784 |  | −1.153 | 0.0804 |
| Our DFT code | r2scan+rvv10 | 500 | Mg1Ga2Ge20 | 22.161 | 14 | −95538.21814 |  | 0.000 | 0.0037 |
| Our DFT code | r2scan+rvv10 | 500 | Mg1Ga2Ge20 | 22.161 | 24 | −95538.23063 |  | 0.015 | 0.0088 |
| Our DFT code | r2scan+rvv10 | 500 | Mg4Ga8Ge80 | 22.161 | 7 | −382152.35439 | 8.5409 8.5453 | −0.011 | 0.0115 |
| Our DFT code | r2scan+rvv10 | 500 | Mg4Ge80Ga8 | 22.161 | 7 | −382152.17059 |  | 0.019 | 0.0030 |
| Our DFT code | r2scan+rvv10 | 500 | Mg4Ge80Ga8 | 22.161 | 4 | −382152.24947 | 8.4268 8.4642 | 0.067 | 0.0122 |
| Our DFT code | r2scan+rvv10 | 500 | Mg1Ga2Ge20 | 22.161 | 44 | −95538.23061 |  | 0.018 | 0.0143 |
| Our DFT code | r2scan+rvv10 | 500 | Mg1Ga2Ge20 | 22.161 | 14 | −95538.21814 |  |  |  |
| Our DFT code | r2scan+rvv10 | 500 | Mg1Ga2Ge20 | 22.161 | 10 | −95538.18306 |  | −0.011 | 0.0147 |
| Our DFT code | r2scan+rvv10 | 500 | Mg4Ga8Ge80 | 22.161 | 31 | −382152.54402 |  | 0.020 | 0.0358 |
| Our DFT code | r2scan+rvv10 | 500 | Mg4Ge80Ga8 | 22.161 | 14 | −382152.42597 |  | 0.101 | 0.0404 |
| Our DFT code | r2scan+rvv10 | 500 | Mg4Ga8Ge80 | 22.161 | 7 | −382152.73220 | 8.4835 8.5083 | −0.011 | 0.0103 |
| Our DFT code | r2scan+rvv10 | 500 | Ge80Mg4Ga8 | 22.161 | 4 | −382150.40489 |  | 0.071 | 0.0057 |
| Our DFT code | r2scan+rvv10 | 500 | Ge80Mg4Ga8 | 22.161 | 4 | −382150.40292 |  | 0.072 | 0.0237 |
| Our DFT code | r2scan+rvv10 | 500 | Ge80Mg4Ga8 | 22.161 | 14 | −382150.63870 |  | 0.101 | 0.0925 |
| Our DFT code | r2scan+rvv10 | 500 | Ge80Mg4Ga8 | 22.161 | 14 | −382150.63980 |  | 0.101 | 0.0866 |
| Our DFT code | r2scan+rvv10 | 500 | Mg4Ga8Ge80 | 22.161 | 4 | −382152.73234 | 8.4837 8.5080 | −0.011 | 0.0060 |
